# A search for the first reaction for S1: CsNa5O3

Its self-consistent runs, the preliminary ones and those for corrections included. Energies and band edges depend on the cutoff and k-points, and different programs and functionals share no zero
| Program | Functional | Cutoff (eV) | Cell | Å³/atom | k-points | Energy (eV) | Pressure (GPa) | Largest force (eV/Å) |
| --- | --- | --- | --- | --- | --- | --- | --- | --- |
| VASP | r2scan+rvv10 (spin) | 500 | Cs2O1 | 33.024 | 8 | −61.83987 |  | 0.0412 |
| VASP | r2scan+rvv10 | 600 | Cs2O1 | 32.076 | 8 | −61.83168 | 0.018 | 0.0028 |
| VASP | r2scan+rvv10 | 600 | Cs2O1 | 32.076 | 28 | −61.84299 | −0.006 | 0.0063 |
| VASP | r2scan+rvv10 (spin) | 500 | Na2O1 | 13.767 | 10 | −16.54426 |  | 0.0000 |
| VASP | r2scan+rvv10 | 600 | Na2O1 | 13.576 | 8 | −16.54384 | −0.017 | 0.0000 |
| VASP | r2scan+rvv10 | 600 | Na2O1 | 13.576 | 29 | −16.54560 | 0.182 | 0.0000 |
| VASP | r2scan+rvv10 (spin) | 500 | Na4Cl3 | 24.900 | 8 | −42.83400 |  | 0.1456 |
| VASP | r2scan+rvv10 (spin) | 600 | Na4Cl3 | 24.559 | 10 | −42.86605 | −0.041 | 0.0097 |
| VASP | r2scan+rvv10 | 600 | Na4Cl3 | 24.559 | 33 | −42.86296 | 0.029 | 0.0102 |
| VASP | r2scan+rvv10 (spin) | 500 | Na4Cl12 | 23.805 | 9 | −99.46628 |  | 0.0644 |
| VASP | r2scan+rvv10 | 600 | Na4Cl12 | 22.709 | 6 | −99.54727 | 0.018 | 0.0084 |
| VASP | r2scan+rvv10 | 600 | Na4Cl12 | 22.709 | 16 | −99.54665 | 0.100 | 0.0114 |
| VASP | r2scan+rvv10 (spin) | 500 | Na1Cl1 | 21.943 | 10 | −13.30872 |  | 0.0000 |
| VASP | r2scan+rvv10 | 600 | Na1Cl1 | 21.407 | 8 | −13.31157 | 0.001 | 0.0000 |
| VASP | r2scan+rvv10 | 600 | Na1Cl1 | 21.407 | 22 | −13.31332 | 0.087 | 0.0000 |
| VASP | r2scan+rvv10 (spin) | 500 | Na6Cl6 | 22.553 | 6 | −78.98477 |  | 0.0241 |
| VASP | r2scan+rvv10 | 600 | Na6Cl6 | 21.965 | 6 | −79.01155 | −0.010 | 0.0028 |
| VASP | r2scan+rvv10 | 600 | Na6Cl6 | 21.965 | 15 | −79.01200 | 0.091 | 0.0029 |
| VASP | r2scan+rvv10 (spin) | 500 | Na2Cl2 | 29.090 | 10 | −26.09289 |  | 0.0159 |
| VASP | r2scan+rvv10 | 600 | Na2Cl2 | 26.128 | 8 | −26.31276 | 0.032 | 0.0018 |
| VASP | r2scan+rvv10 | 600 | Na2Cl2 | 26.157 | 8 | −26.31260 | −0.001 | 0.0003 |
| VASP | r2scan+rvv10 | 600 | Na2Cl2 | 26.157 | 32 | −26.31268 | 0.099 | 0.0000 |
| VASP | r2scan+rvv10 (spin) | 500 | Cs1Cl1 | 35.569 | 10 | −36.63192 |  | 0.0000 |
| VASP | r2scan+rvv10 | 600 | Cs1Cl1 | 34.076 | 8 | −36.64031 | 0.041 | 0.0000 |
| VASP | r2scan+rvv10 | 600 | Cs1Cl1 | 34.076 | 20 | −36.64027 | 0.075 | 0.0000 |
| VASP | r2scan+rvv10 (spin) | 500 | Cs12Cl4O4 | 34.392 | 5 | −394.26514 |  | 0.0554 |
| VASP | r2scan+rvv10 | 600 | Cs12Cl4O4 | 33.281 | 4 | −394.31422 | 0.020 | 0.0119 |
| VASP | r2scan+rvv10 | 600 | Cs12Cl4O4 | 33.281 | 14 | −394.31650 | 0.048 | 0.0102 |
